# Excerpts of the DFT runs: Na15TaVSbO15

Calculated with VASP (r²SCAN+rVV10).

The nominal charges in Na15TaVSbO15 are Na +1, Ta +5, V +5, Sb +5 and O -2.

VASP, the last line of OSZICAR for every state that had DFT:
polymorph F1, state F1-1, 33 atoms: 1 F= -.29490603E+03 E0= -.29490603E+03  d E =-.784636E-52
    E0 / atoms = -294.90603 / 33 = -8.93655 eV
polymorph F2, state F2-1, 33 atoms: 1 F= -.29488839E+03 E0= -.29488839E+03  d E =-.288570E-28
    E0 / atoms = -294.88839 / 33 = -8.93601 eV
polymorph S8, state S8, 33 atoms: 1 F= -.29483601E+03 E0= -.29483601E+03  d E =-.349205E-13
    E0 / atoms = -294.83601 / 33 = -8.93442 eV
polymorph F3, state F3-1, 33 atoms: 1 F= -.29480206E+03 E0= -.29480206E+03  d E =-.402463E-42
    E0 / atoms = -294.80206 / 33 = -8.93340 eV
polymorph S7, state S7, 33 atoms: 1 F= -.29479556E+03 E0= -.29479556E+03  d E =-.181056E-22
    E0 / atoms = -294.79556 / 33 = -8.93320 eV
polymorph S9, state S9, 33 atoms: 1 F= -.29478757E+03 E0= -.29478757E+03  d E =-.637898E-18
    E0 / atoms = -294.78757 / 33 = -8.93296 eV
polymorph S10, state S10, 33 atoms: 1 F= -.29478437E+03 E0= -.29478437E+03  d E =-.327597E-23
    E0 / atoms = -294.78437 / 33 = -8.93286 eV
polymorph S5, state S5, 33 atoms: 1 F= -.29476832E+03 E0= -.29476832E+03  d E =-.769470E-41
    E0 / atoms = -294.76832 / 33 = -8.93237 eV
polymorph S4, state S4, 33 atoms: 1 F= -.29476515E+03 E0= -.29476515E+03  d E =-.216487E-14
    E0 / atoms = -294.76515 / 33 = -8.93228 eV
polymorph S4, state S29, 33 atoms: 1 F= -.29474733E+03 E0= -.29474733E+03  d E =-.247201E-26
    E0 / atoms = -294.74733 / 33 = -8.93174 eV
polymorph F1, state F1-2, 33 atoms: 1 F= -.29466075E+03 E0= -.29466075E+03  d E =-.230576E-12
    E0 / atoms = -294.66075 / 33 = -8.92911 eV
polymorph S19, state S19, 33 atoms: 1 F= -.29465963E+03 E0= -.29465963E+03  d E =-.371369E-27
    E0 / atoms = -294.65963 / 33 = -8.92908 eV
polymorph S23, state S23, 33 atoms: 1 F= -.29464979E+03 E0= -.29464979E+03  d E =-.118126E-12
    E0 / atoms = -294.64979 / 33 = -8.92878 eV
polymorph F2, state F2-2, 33 atoms: 1 F= -.29464280E+03 E0= -.29464280E+03  d E =-.483519E-52
    E0 / atoms = -294.64280 / 33 = -8.92857 eV
polymorph S4, state S28, 33 atoms: 1 F= -.29458805E+03 E0= -.29458805E+03  d E =-.360348E-17
    E0 / atoms = -294.58805 / 33 = -8.92691 eV
polymorph F3, state F3-2, 33 atoms: 1 F= -.29458561E+03 E0= -.29458561E+03  d E =-.310298E-58
    E0 / atoms = -294.58561 / 33 = -8.92684 eV
polymorph S67, state S67, 33 atoms: 1 F= -.29447187E+03 E0= -.29447187E+03  d E =-.638282E-56
    E0 / atoms = -294.47187 / 33 = -8.92339 eV
polymorph S146, state S146, 33 atoms: 1 F= -.29428113E+03 E0= -.29428113E+03  d E =-.191881E-18
    E0 / atoms = -294.28113 / 33 = -8.91761 eV
polymorph S232, state S232, 33 atoms: 1 F= -.29406725E+03 E0= -.29406725E+03  d E =-.346807E-58
    E0 / atoms = -294.06725 / 33 = -8.91113 eV
polymorph S4, state S261, 33 atoms: 1 F= -.29386355E+03 E0= -.29386355E+03  d E =-.154293E-16
    E0 / atoms = -293.86355 / 33 = -8.90496 eV
polymorph F4-1, state F4-1, 33 atoms: 1 F= -.29379482E+03 E0= -.29379482E+03  d E =-.711184E-34
    E0 / atoms = -293.79482 / 33 = -8.90287 eV
polymorph S4, state F4-10, 33 atoms: 1 F= -.29359901E+03 E0= -.29359901E+03  d E =-.219512E-11
    E0 / atoms = -293.59901 / 33 = -8.89694 eV
polymorph F1, state F1-SQS, 33 atoms: 1 F= -.29339473E+03 E0= -.29339473E+03  d E =-.318159E-50
    E0 / atoms = -293.39473 / 33 = -8.89075 eV

VASP's OSZICAR for state F1-1:
       N       E                     dE             d eps       ncg     rms          rms(c)
DAV:   1    -0.296921977313E+03   -0.29692E+03   -0.63932E+00  8220   0.246E+01    0.378E+01
DAV:   2    -0.296323850863E+03    0.59813E+00   -0.37351E+00  9195   0.222E+01    0.266E+01
DAV:   3    -0.296226291876E+03    0.97559E-01   -0.37250E+00  9150   0.236E+01    0.196E+01
DAV:   4    -0.294913833756E+03    0.13125E+01   -0.66957E-01  9240   0.864E+00    0.208E+00
DAV:   5    -0.294907002040E+03    0.68317E-02   -0.14894E-01 10080   0.174E+00    0.415E-01
DAV:   6    -0.294905999753E+03    0.10023E-02   -0.77581E-03  9945   0.536E-01    0.275E-01
DAV:   7    -0.294905985243E+03    0.14510E-04   -0.57177E-04 10050   0.125E-01    0.130E-01
DAV:   8    -0.294906027866E+03   -0.42623E-04   -0.10642E-04  9390   0.508E-02    0.244E-02
DAV:   9    -0.294906033673E+03   -0.58069E-05   -0.10610E-05  6135   0.192E-02
   1 F= -.29490603E+03 E0= -.29490603E+03  d E =-.257831E-40

VASP's OUTCAR for state F1-1, positions and forces, with the atoms in the order O O O O O O O O O O O O O O O Na Na Na Na Na Na Na Na Na Na Na Na Na Na Na V Sb Ta:
 POSITION                                       TOTAL-FORCE (eV/Angst)
 -----------------------------------------------------------------------------------
      0.72921     -0.00000      0.34169         0.000333      0.000000     -0.000587
      6.15718      1.38510      0.90881        -0.005837      0.007264      0.000998
      2.02793     -0.00000      4.13951        -0.001961      0.000000     -0.000751
      6.15718     -1.38510      0.90881        -0.005837     -0.007264      0.000998
      6.45794      0.00000      4.93266         0.009971     -0.000000     -0.010375
     11.23217      0.00000      1.99914        -0.000614      0.000000     -0.001166
      8.26055     -3.43118      2.69388        -0.000463     -0.001359     -0.000383
      2.70581      1.45347      1.79396        -0.001732     -0.000028     -0.000393
      8.26055      3.43118      2.69388        -0.000463      0.001359     -0.000383
      2.70581     -1.45347      1.79396        -0.001732      0.000028     -0.000393
      8.04897     -0.00000      2.34936         0.006409      0.000000      0.013860
     10.62159      1.34204      4.58156         0.000276     -0.000659     -0.000478
      4.91124     -3.48483      3.71984        -0.002682     -0.003644     -0.002458
     10.62159     -1.34204      4.58156         0.000276      0.000659     -0.000478
      4.91124      3.48483      3.71984        -0.002682      0.003644     -0.002458
     12.60191     -1.87752      1.38040        -0.000072      0.000257     -0.000915
      3.48967      1.69840      4.00864        -0.001134      0.000773      0.001850
      7.47823      3.27330      0.53135        -0.000829     -0.001212     -0.000755
      6.63229      1.86778      3.21208         0.002007     -0.004188      0.000211
     15.03073      0.00000      3.54627        -0.000625      0.000000     -0.000559
      6.63229     -1.86778      3.21208         0.002007      0.004188      0.000211
      7.47823     -3.27330      0.53135        -0.000829      0.001212     -0.000755
      9.67111     -1.71087      2.44767         0.007504     -0.002756      0.003581
      8.88393     -3.37052      4.93469        -0.001188      0.002497      0.002335
      8.88835     -0.00000      5.14878         0.000716      0.000000     -0.002474
      8.88393      3.37052      4.93469        -0.001188     -0.002497      0.002335
      9.67111      1.71087      2.44767         0.007504      0.002756      0.003581
      3.48967     -1.69840      4.00864        -0.001134     -0.000773      0.001850
     12.60191      1.87752      1.38040        -0.000072     -0.000257     -0.000915
      4.22484      0.00000      0.98292        -0.000432      0.000000     -0.000630
      7.18274     -0.00000      0.88576        -0.003000     -0.000000     -0.006850
      1.35253     -0.00000      2.24652        -0.001042      0.000000     -0.000477
     11.80960     -0.00000      3.76675        -0.001453      0.000000      0.002823
 -----------------------------------------------------------------------------------
    total drift:                                0.001383      0.000000      0.058887
